# Excerpts of the DFT runs: Ca2Sn5I2O6

Calculated with VASP (r²SCAN+rVV10).

The nominal charges in Ca2Sn5I2O6 are Ca +2, Sn +2, I -1 and O -2.

VASP, the last line of OSZICAR for every state that had DFT:
polymorph S1, state S1, 30 atoms: 1 F= -.50909565E+03 E0= -.50909565E+03  d E =-.118335E-15
    E0 / atoms = -509.09565 / 30 = -16.96985 eV
polymorph S2, state S2, 30 atoms: 1 F= -.50899815E+03 E0= -.50899815E+03  d E =-.160568E-39
    E0 / atoms = -508.99815 / 30 = -16.96661 eV
polymorph S36, state S36, 30 atoms: 1 F= -.50896718E+03 E0= -.50896718E+03  d E =-.461165E-22
    E0 / atoms = -508.96718 / 30 = -16.96557 eV
polymorph S3, state S3, 30 atoms: 1 F= -.50895901E+03 E0= -.50895901E+03  d E =-.127080E-10
    E0 / atoms = -508.95901 / 30 = -16.96530 eV
polymorph S5, state S5, 15 atoms: 1 F= -.25446094E+03 E0= -.25446094E+03  d E =-.271670E-22
    E0 / atoms = -254.46094 / 15 = -16.96406 eV
polymorph S7, state S7, 30 atoms: 1 F= -.50889164E+03 E0= -.50889164E+03  d E =-.672159E-13
    E0 / atoms = -508.89164 / 30 = -16.96305 eV
polymorph S10, state S10, 15 atoms: 1 F= -.25441162E+03 E0= -.25441162E+03  d E =-.793598E-19
    E0 / atoms = -254.41162 / 15 = -16.96077 eV
polymorph F1, state F1-1, 60 atoms: 1 F= -.10176419E+04 E0= -.10176419E+04  d E =-.134115E-39
    E0 / atoms = -1017.64190 / 60 = -16.96070 eV
polymorph F2, state S6, 60 atoms: 1 F= -.10175913E+04 E0= -.10175913E+04  d E =-.254975E-28
    E0 / atoms = -1017.59130 / 60 = -16.95986 eV
polymorph F2, state F2-1, 30 atoms: 1 F= -.50876549E+03 E0= -.50876549E+03  d E =-.308837E-34
    E0 / atoms = -508.76549 / 30 = -16.95885 eV
polymorph S25, state S25, 30 atoms: 1 F= -.50858626E+03 E0= -.50858626E+03  d E =-.310343E-16
    E0 / atoms = -508.58626 / 30 = -16.95288 eV
polymorph S173, state S173, 60 atoms: 1 F= -.10163505E+04 E0= -.10163505E+04  d E =-.102595E-22
    E0 / atoms = -1016.35050 / 60 = -16.93917 eV
polymorph S233, state S233, 30 atoms: 1 F= -.50810650E+03 E0= -.50810650E+03  d E =-.148679E-18
    E0 / atoms = -508.10650 / 30 = -16.93688 eV
polymorph F1, state F1-SQS, 60 atoms: 1 F= -.10123385E+04 E0= -.10123385E+04  d E =-.350970E-27
    E0 / atoms = -1012.33850 / 60 = -16.87231 eV

VASP's OSZICAR for state S1:
       N       E                     dE             d eps       ncg     rms          rms(c)
DAV:   1    -0.516718501331E+03   -0.51672E+03   -0.53062E+01  9520   0.107E+02    0.179E+01
DAV:   2    -0.508916288011E+03    0.78022E+01   -0.18549E+01  9656   0.100E+02    0.493E+00
DAV:   3    -0.509150838931E+03   -0.23455E+00   -0.13343E+01  9816   0.407E+01    0.635E+00
DAV:   4    -0.509091252497E+03    0.59586E-01   -0.27762E+00  9808   0.237E+01    0.167E+00
DAV:   5    -0.509086182341E+03    0.50702E-02   -0.37139E-01  9848   0.113E+01    0.916E-01
DAV:   6    -0.509095076162E+03   -0.88938E-02   -0.13146E-01  9848   0.339E+00    0.605E-01
DAV:   7    -0.509096109452E+03   -0.10333E-02   -0.31871E-02  9712   0.271E+00    0.315E-01
DAV:   8    -0.509096476906E+03   -0.36745E-03   -0.95615E-03  9856   0.103E+00    0.262E-01
DAV:   9    -0.509096150595E+03    0.32631E-03   -0.20292E-03  9720   0.647E-01    0.178E-01
DAV:  10    -0.509095730507E+03    0.42009E-03   -0.18422E-03  8832   0.614E-01    0.414E-02
DAV:  11    -0.509095727632E+03    0.28745E-05   -0.46074E-04  8776   0.232E-01    0.433E-02
DAV:  12    -0.509095692693E+03    0.34939E-04   -0.11265E-04  5896   0.176E-01    0.270E-02
DAV:  13    -0.509095666989E+03    0.25704E-04   -0.40038E-05  5144   0.838E-02    0.266E-02
DAV:  14    -0.509095643220E+03    0.23769E-04   -0.91640E-06  4144   0.953E-02    0.204E-02
DAV:  15    -0.509095651440E+03   -0.82195E-05   -0.10115E-05  4040   0.673E-02
   1 F= -.50909565E+03 E0= -.50909565E+03  d E =-.118335E-15

VASP's OUTCAR for state S1, positions and forces, with the atoms in the order O O O O O O O O O O O O Ca Ca Ca Ca Sn Sn Sn Sn Sn Sn Sn Sn Sn Sn I I I I:
 POSITION                                       TOTAL-FORCE (eV/Angst)
 -----------------------------------------------------------------------------------
      1.30592      0.70719      1.68173         0.006308      0.000964     -0.015431
      4.15724      9.27310      5.92782        -0.008448     -0.010706      0.001983
      6.42726      2.18976      3.43148        -0.004837      0.000595     -0.002243
      5.73545      8.05663      4.01477         0.019413      0.008999      0.005573
      9.24558      2.63003      3.76575         0.008448      0.010706     -0.001983
      6.97556      9.71338      6.26208         0.004837     -0.000595      0.002243
      7.66737      3.84651      5.67880        -0.019413     -0.008999     -0.005573
      3.72488      1.37789      2.78952        -0.005682     -0.025840     -0.001696
      2.92901      3.16110      8.16132        -0.002107     -0.004952      0.017897
     12.09689     11.19594      8.01184        -0.006308     -0.000964      0.015431
      9.67793     10.52524      6.90404         0.005682      0.025840      0.001696
     10.47380      8.74203      1.53225         0.002107      0.004952     -0.017897
     12.10665      9.26709      3.57160        -0.001956      0.008610      0.002193
      4.71635      1.58393      4.86609         0.000000     -0.000000     -0.000000
      1.29616      2.63605      6.12197         0.001956     -0.008610     -0.002193
      0.00000      0.00000      0.00000         0.000000     -0.000000     -0.000000
      6.78999      8.16621      2.32398        -0.014850     -0.040345     -0.004850
      5.83032      7.93090      6.04231        -0.008149     -0.009096      0.014060
      2.08895      2.63640      2.04689         0.005022      0.013903     -0.012973
      3.75986      5.04864      8.05243         0.006643      0.012851      0.004055
      7.91580     10.02021      8.10269         0.000292     -0.017330      0.019110
     11.31386      9.26673      7.64668        -0.005022     -0.013903      0.012973
      9.64295      6.85449      1.64114        -0.006643     -0.012851     -0.004055
      6.61283      3.73693      7.36959         0.014850      0.040345      0.004850
      5.48701      1.88292      1.59087        -0.000292      0.017330     -0.019110
      7.57249      3.97224      3.65125         0.008149      0.009096     -0.014060
      3.87746      4.61019      5.05012         0.000282     -0.001353     -0.014728
      4.39026      5.86648      1.14516        -0.007855      0.004365      0.001116
      9.01255      6.03666      8.54840         0.007855     -0.004365     -0.001116
      9.52535      7.29295      4.64345        -0.000282      0.001353      0.014728
 -----------------------------------------------------------------------------------
    total drift:                                0.000000      0.000000      0.000000
